# Charges and bonding: Cr2Se2O7, polymorph S5

The nominal charges in Cr2Se2O7 are Cr +3, Se +4 and O -2.

Charges and bonding of Cr2Se2O7 in polymorph S5
Structure: S5 (P21/m), 22 atoms
Spins: parallel, the lowest order found in this cell; U − J: Cr 2.2 eV, as calculated in VASP for this composition, chosen within the range tried to match HSE06's moment
Method: Bader basins of the density in r²SCAN+U with rVV10, by critic2

Bader charges (e) and basin volumes (Å³), as each element's mean (± is the change with lighter settings and to HSE06, and at least 0.01)
Cr: +1.92 ± 0.01, nominal charge +3, volume 7.8
Se: +2.07 ± 0.04, nominal charge +4, volume 14.1, sites from +2.02 to +2.11
O: -1.14 ± 0.01, nominal charge -2, volume 13.1, sites from -1.19 to -1.09
Nominal charges are assumed with the formula, for every polymorph alike, and need not be this structure's oxidation states

Hirshfeld charges (e), as each element's mean
Cr +0.56, Se +0.52, O -0.31

Least density on the line between neighbours (e/Å³), as a mean, with their mean distance and the ELF there
Se–O: 1.36 at 1.73 Å, ELF 0.75
Cr–O: 0.58 at 1.99 Å, ELF 0.14

Range of the smooth density's electrostatic energy at the nuclei, among each element's sites (eV; not core levels: no exchange, correlation or one-centre terms)
Cr 0.16, Se 0.93, O 1.89

Moments of 0.1 μB or more, in spheres (radii Cr 0.86 Å; the spin outside is missed, so projected moments can be larger)
Cr +2.39, +2.39, +2.41, +2.41

Wall time and hardware
r²SCAN+rVV10+U, self-consistent (for the charges), in VASP at 600 eV, 22 atoms of S5 (P21/m), 24 k-points, 108 bands: 621 s on 16 CPU cores (AMD EPYC)
r²SCAN+rVV10+U, ELF of converged orbitals (for the charges), in VASP at 600 eV, 22 atoms of S5 (P21/m), 24 k-points, 108 bands: 9 s on 16 CPU cores (AMD EPYC)
r²SCAN+U, self-consistent (for the charges' error bars), in VASP at 500 eV, 22 atoms of S5 (P21/m), 4 k-points, 108 bands: 242 s on 16 CPU cores (AMD EPYC)
HSE06, self-consistent from converged r²SCAN+U orbitals (for the charges' error bars), in VASP at 500 eV, 22 atoms of S5 (P21/m), 4 k-points, 104 bands: 570 s on 16 CPU cores (AMD EPYC)
Bader basins in critic2, 22 atoms of S5 (P21/m), grid 72×90×150: 2.3 s with 16 CPU threads (AMD EPYC)
Hirshfeld charges in critic2, 22 atoms of S5 (P21/m), grid 72×90×150: 7.1 s with 16 CPU threads (AMD EPYC)
